# Phonons of SiHg2Se4 in DFT: Si3SnHgSe9

Calculated with VASP (r²SCAN+rVV10) and phonopy.

## The displacements

| Run | Atom | Displacement (Å) | Energy above the undisplaced cell (meV) | Restoring force over displacement (eV/Å²) | Electronic steps |
| --- | --- | --- | --- | --- | --- |
| 1 | Si 1 | 0.0161 0.0054 0.0106 | 2.90 | 14.624 | 11 |
| 2 | Se 6 | 0.0161 0.0054 0.0106 | 1.06 | 5.202 | 11 |
| 3 | Se 6 | 0.0054 −0.0161 −0.0106 | 2.14 | 10.397 | 11 |
| 4 | Se 6 | 0.0161 0.0054 −0.0106 | 1.64 | 8.084 | 11 |
| 5 | Hg 26 | 0.0161 0.0054 0.0106 | 0.87 | 4.376 | 11 |
| 6 | Hg 31 | 0.0161 0.0054 0.0106 | 0.79 | 3.956 | 11 |
| 7 | Si 1 | −0.0161 −0.0054 −0.0106 | 2.80 | 13.887 | 11 |
| 8 | Se 6 | −0.0161 −0.0054 −0.0106 | 1.02 | 5.195 | 11 |
| 9 | Se 6 | −0.0054 0.0161 0.0106 | 2.18 | 11.170 | 11 |
| 10 | Se 6 | −0.0161 −0.0054 0.0106 | 1.55 | 7.863 | 11 |
| 11 | Hg 26 | −0.0161 −0.0054 −0.0106 | 0.83 | 4.104 | 11 |
| 12 | Hg 31 | −0.0161 −0.0054 −0.0106 | 0.77 | 3.825 | 11 |

## The run that the report quotes

```
DAV:   5    -0.826500508578E+03   -0.16443E-03   -0.39496E-03  4248   0.160E-01    0.405E-01
DAV:   6    -0.826500157549E+03    0.35103E-03   -0.12486E-03  4816   0.239E-01    0.150E-01
DAV:   7    -0.826500168182E+03   -0.10633E-04   -0.25791E-04  4848   0.460E-02    0.293E-02
DAV:   8    -0.826500173869E+03   -0.56865E-05   -0.13660E-05  4088   0.115E-02    0.299E-02
DAV:   9    -0.826500166965E+03    0.69038E-05   -0.15223E-06  2336   0.735E-03    0.121E-02
DAV:  10    -0.826500168855E+03   -0.18900E-05   -0.20733E-06  2352   0.441E-03    0.291E-03
DAV:  11    -0.826500168961E+03   -0.10595E-06   -0.36305E-07  2056   0.338E-03
   1 F= -.82650017E+03 E0= -.82650017E+03  d E =-.181744E-22
```

```
  FREE ENERGIE OF THE ION-ELECTRON SYSTEM (eV)
  ---------------------------------------------------
  free  energy   TOTEN  =      -826.50016896 eV

  energy  without entropy=     -826.50016896  energy(sigma->0) =     -826.50016896
 POSITION                                       TOTAL-FORCE (eV/Angst)
 -----------------------------------------------------------------------------------
      0.01609      0.00536      0.01059        -0.222565     -0.078798     -0.174154
     14.20568     -2.84114     -5.60997         0.003018     -0.003152      0.001547
      8.52341     -2.84114     -5.60997         0.001862      0.006080     -0.000385
     11.36455     -0.00000     -0.00000         0.001538      0.004309      0.001042
      5.68227     -0.00000     -0.00000         0.004786     -0.003501     -0.000958
      6.73193     -1.43859     -1.43753        -0.004577      0.000585      0.004733
      9.57307      1.40255      4.17244         0.002968      0.022257      0.027173
     15.25534     -4.27972     -7.04750        -0.003644      0.000679      0.000962
      9.57307     -4.27972     -7.04750         0.000337     -0.002956     -0.004186
     12.41421     -1.43859     -1.43753        -0.001694     -0.003773      0.002415
      7.12086      1.04966      1.43753        -0.001696     -0.002378     -0.002165
     12.80313     -4.63262     -9.78240         0.114173      0.058330      0.106493
     15.64427     -1.79148     -4.17244        -0.003805     -0.002426      0.000691
      9.96200     -1.79148     -4.17244        -0.000767     -0.004675     -0.000092
     12.80313      1.04966      1.43753         0.000817     -0.001732     -0.002027
     10.31490     -4.24369     -1.43753         0.041590     -0.041121      0.058111
     13.15603     -1.40255     -7.04750         0.002060     -0.004561     -0.005371
     15.99717      1.43859     -1.43753         0.002793     -0.001791     -0.000494
     10.31490      1.43859     -1.43753         0.003426     -0.004081      0.002506
      4.63262      1.43859     -1.43753        -0.002440      0.002207      0.003137
     12.76710     -3.89079     -4.17244         0.000076      0.001967     -0.000389
      7.08482     -3.89079     -4.17244        -0.001339     -0.000808      0.000455
      9.92596     -1.04965      1.43753         0.003688      0.001491      0.003205
     12.76710      1.79148     -4.17244         0.001082      0.000586      0.000337
      7.08482      1.79148     -4.17244         0.047882      0.022683     -0.016134
      8.52341     -5.68227     -2.80498         0.009428      0.002547      0.010261
     11.36455     -2.84114     -8.41495        -0.014027      0.018218      0.015799
     14.20568      0.00000     -2.80498         0.002144     -0.000594      0.000099
      8.52341      0.00000     -2.80498        -0.007777      0.006345     -0.004807
     11.36455      2.84114      2.80498        -0.002302     -0.003718      0.000595
      8.52341     -2.84114     -0.00000         0.007856     -0.007736     -0.010783
     11.36455     -0.00000     -5.60997        -0.003820      0.001629     -0.004460
     14.20569      2.84114     -0.00000         0.004605      0.003369      0.000469
      8.52341      2.84114      0.00000         0.000207     -0.000522      0.002079
      5.68227     -5.68227     -5.60997         0.014116      0.015039     -0.015706
 -----------------------------------------------------------------------------------
    total drift:                               -0.000040      0.000089     -0.000100
```

## Frequencies at the wave vectors that the supercell holds, in THz

(−0.200, 0.400, 0.400): 0.78 0.97 0.98 1.29 1.37 1.61 2.50 3.03 3.30 3.78 4.16 4.22 4.55 4.87 5.16 5.24 5.36 6.46 11.62 12.14 12.78
